# Excerpts of the magnetic runs: Cr2Se2O7 (part 1 of 3)

The nominal charges in Cr2Se2O7 are Cr +3, Se +4 and O -2.

Starting structure, polymorph S7, as r²SCAN+rVV10 relaxed it
atoms  volume (Å³ an atom)
22     12.868

Our DFT code, linear response in r²SCAN+U, polymorph S7, in a first state, with U in = Cr 4.0 eV, cell repeated 2×1×1
Crystal: 44 atoms, lattice volume = 566.189 Å³
Cr (atom 14 and its equivalents): n₀ = 4.1849, χ₀ = -0.2061 eV⁻¹, χ = -0.1182 eV⁻¹, U = 3.610 eV
Cr (atom 15 and its equivalents): n₀ = 4.1724, χ₀ = -0.2060 eV⁻¹, χ = -0.1185 eV⁻¹, U = 3.584 eV
Cr (atom 16 and its equivalents): n₀ = 4.1751, χ₀ = -0.2051 eV⁻¹, χ = -0.1184 eV⁻¹, U = 3.571 eV

Our DFT code, linear response in r²SCAN+U, polymorph S7, in the lowest state of the search below, with U in = Cr 3.59 eV, cell repeated 2×1×1
Crystal: 44 atoms, lattice volume = 566.189 Å³
Cr (atom 14 and its equivalents): n₀ = 4.1964, χ₀ = -0.2092 eV⁻¹, χ = -0.1192 eV⁻¹, U = 3.611 eV
Cr (atom 15 and its equivalents): n₀ = 4.1838, χ₀ = -0.2091 eV⁻¹, χ = -0.1195 eV⁻¹, U = 3.587 eV
Cr (atom 16 and its equivalents): n₀ = 4.1866, χ₀ = -0.2082 eV⁻¹, χ = -0.1194 eV⁻¹, U = 3.573 eV

U by element, polymorph S7. The U used comes from the state before the last search, as the mean over that element's sites, and the last column is how far it moves when recalculated in that search's lowest state
element  U used (eV)  from             change (eV)
Cr       3.59         linear response  0.01

Occupation-matrix control in r²SCAN+U, polymorph S7, Cr with 3 electrons: 12 of 12 starts converged (the shell has 10 high-spin fillings), and the lowest 10 are listed
start                  above lowest (eV an ion)  gap (eV)  moments (μB)
↑ xz yz xy, ↓ none     0.0000                    3.33      Cr |m| 2.46 to 2.48
↑ z2 xz xy, ↓ none     0.0000                    3.33      Cr |m| 2.46 to 2.48
↑ z2 yz xy, ↓ none     0.0000                    3.33      Cr |m| 2.46 to 2.48
↑ z2 xz yz, ↓ none     0.0000                    3.33      Cr |m| 2.46 to 2.48
↑ xz x2-y2 xy, ↓ none  0.0000                    3.34      Cr |m| 2.46 to 2.48
↑ yz x2-y2 xy, ↓ none  0.0000                    3.33      Cr |m| 2.46 to 2.48
↑ z2 x2-y2 xy, ↓ none  0.0000                    3.33      Cr |m| 2.46 to 2.48
↑ z2 xz x2-y2, ↓ none  0.0000                    3.33      Cr |m| 2.46 to 2.48
↑ z2 yz x2-y2, ↓ none  0.0000                    3.33      Cr |m| 2.46 to 2.48
↑ xz yz x2-y2, ↓ none  0.4868                    0.83      Cr |m| 2.40 to 2.48

Our DFT code, U-ramping in r²SCAN+U, polymorph S7 (some columns)
ramp step   1: up U = 0.0000 eV  F+E_penalty+E_count = -43399.87030371 eV  (n_scf = 21, accepted)
ramp step   2: up U = 0.2500 eV  F+E_penalty+E_count = -43399.31877328 eV  (n_scf = 11, accepted)
ramp step   3: up U = 0.5000 eV  F+E_penalty+E_count = -43398.77099894 eV  (n_scf = 11, accepted)
ramp step   4: up U = 1.0000 eV  F+E_penalty+E_count = -43397.68633901 eV  (n_scf = 12, accepted)
ramp step   5: up U = 1.5000 eV  F+E_penalty+E_count = -43396.61565711 eV  (n_scf = 12, accepted)
ramp step   6: up U = 2.2500 eV  F+E_penalty+E_count = -43395.03467794 eV  (n_scf = 13, accepted)
ramp step   7: up U = 3.0000 eV  F+E_penalty+E_count = -43393.48248092 eV  (n_scf = 13, accepted)
ramp step   8: up U = 3.5900 eV  F+E_penalty+E_count = -43392.28089808 eV  (n_scf = 13, accepted)

The routes to the ground state at that U, polymorph S7. Each is named for its start, which the run is free to leave. The fillings tried have the nominal charge's count of electrons, or one within an electron of it. Where none of them beat the state that the search began with, an element's lowest filling is that state's
route                          E (eV)        gap (eV)  moments (μB)
lowest of all                  -43392.28254  3.525     Cr +2.46,-2.44,-2.44,+2.46
each element's lowest filling  -43392.2809   3.333     Cr +2.48,+2.47,+2.46,+2.48
Our code's search              -43392.28254  3.525     Cr +2.46,-2.44,-2.44,+2.46
U-ramping                      -43392.2809   3.334     Cr +2.48,+2.47,+2.46,+2.48

Unlike fillings after relaxation of the cell and atoms in r²SCAN+U+D4, polymorph S7. The spin orders are calculated on filling 1
state      atoms  volume (Å³ an atom)  space group  E (eV)        gap (eV)  moments (μB)
filling 1  22     13.066               C2           -43394.49482  3.027     Cr +2.51,+2.50,+2.49,+2.51
filling 2  22     12.983               C2           -43389.5332   3.005     Cr +0.84,+0.83,+0.84,+0.84

The same in HSE06+D4, polymorph S7
state      E (eV)        gap (eV)  moments (μB)
filling 1  -43330.25352  3.979     Cr +2.48,+2.47,+2.47,+2.48
filling 2  -43325.96568  3.42      Cr +0.84,+0.82,+0.82,+0.84

The primitive cell to which the supercells and wavevectors below refer, and its spins, polymorph S7
a =  -1.1042   0.0001   3.7941  (Å; length 3.952)
b =   6.8953  -5.4942  -0.0027  (Å; length 8.817)
c =   6.8956   5.4945  -0.0023  (Å; length 8.817)
element  fractional position   moment (μB)
Cr       0.8841 0.3848 0.3790  +2.51
Cr       0.4993 0.3608 0.6393  +2.50
Cr       0.4993 0.6451 0.3549  +2.49
Cr       0.1145 0.6211 0.6153  +2.51

Collinear spin orders in r²SCAN+U, polymorph S7: the lowest 14 of 21, each against parallel spins in its own supercell (rows of the matrix on the primitive cell)
supercell    spins         above parallel (meV a primitive cell)  gap (eV)
100/011/002  uuuudddd      -0.793                                 3.20
100/010/003  uuuuuuuudddd  -0.700                                 3.06
100/010/001  uddu          4.986                                  3.18
101/012/003  uuududduduuu  5.410                                  3.41
100/011/002  udduduud      6.013                                  3.09
102/012/003  uuududduduuu  6.045                                  3.40
102/012/003  uuuuddduuddd  6.153                                  3.56
101/012/003  uuuuddduuddd  6.346                                  3.52
200/010/001  uuuddddu      8.612                                  3.67
101/011/002  uuuddddu      8.684                                  3.69
100/010/001  uudu          12.527                                 3.15
100/010/001  uuud          16.027                                 3.11
200/010/001  udduduud      22.133                                 3.69
101/011/002  uuuudddd      22.263                                 3.70

The order that is called the lowest from here on, polymorph S7
uuuudddd in 100/011/002

Heisenberg fit, E = −Σ J s·s′ over pairs of unit spins within 7.0 Å, polymorph S7: 21 orders, rms energy 19.067 meV, rms miss of an order that is left out 1.062 meV
pair   distance (Å)  pairs a cell  J (meV)  error (meV)
Cr–Cr  2.96–2.97     8             0.215    0.044
Cr–Cr  3.12–3.13     2             6.527    0.101
Cr–Cr  3.95–3.95     4             0.844    0.044
Cr–Cr  5.04–5.04     4             -0.067   0.054
Cr–Cr  6.33–6.33     8             0.125    0.037
Cr–Cr  6.40–6.41     4             -0.139   0.052
Cr–Cr  6.79–6.79     2             0.032    0.078
Cr–Cr  6.82–6.82     2             0.082    0.076

Our DFT code, HSE06, polymorph S7, the lowest order, run in supercell 100/011/002
Crystal: 44 atoms, lattice volume = 574.919 Å³
Magnetization: 0.0000 μB (204.0000 up, 204.0000 down)
Absolute magnetization: 24.8556 μB (∫|ρ↑−ρ↓|, with the PAW one-centre terms)
E sigma→0 (E₀):  -86651.179028 eV

Our DFT code, HSE06, polymorph S7, a rival (uuuu in 100/010/001), run in supercell 100/011/002
Crystal: 44 atoms, lattice volume = 574.919 Å³
Magnetization: 24.0000 μB (216.0000 up, 192.0000 down)
Absolute magnetization: 24.9348 μB (∫|ρ↑−ρ↓|, with the PAW one-centre terms)
E sigma→0 (E₀):  -86651.177155 eV

That rival above the lowest order, polymorph S7. It is the closest among the orders that fit one supercell with the lowest, kept their moments before the hybrid and differ from it in the fitted pairs' alignments. The hybrid's difference is rounded to a hundredth of a meV
functional  meV a primitive cell
r²SCAN+U    0.793
HSE06       0.940
other orders that lie below that rival in r²SCAN+U and weren't run in HSE06: 1, the nearest within 0.094 meV of the lowest

Classical Monte Carlo on the fitted couplings, without anisotropy, polymorph S7. The order parameter m is the root of the spins' share in their strongest wavevector, and the other columns are the largest cell's. χ is from the net moment's mean square with nothing subtracted, so in a cell with a net moment it grows with the cell
T (K)  m, 512 spins  m, 1728 spins  m, 4096 spins  C (k_B a spin)  χ (μB/T a spin)  net moment / saturation  wavevector
3.25   0.873         0.874          0.869          0.71            0.831            0.020                    0 0.5 0.5
4.32   0.822         0.821          0.822          1.07            0.891            0.023                    0 0.5 0.5
5.34   0.769         0.773          0.774          1.14            0.928            0.027                    0 0.5 0.5
7.08   0.691         0.683          0.691          1.09            0.787            0.028                    0 0.5 0.5
9.4    0.492         0.488          0.473          1.35            1.06             0.038                    0 0.5 0.5
11.6   0.370         0.279          0.226          1.34            0.981            0.041                    0 0.5 0.375
15.4   0.289         0.180          0.125          1.21            0.595            0.037                    0 0.5 0.375
20     0.237         0.140          0.097          0.86            0.362            0.033                    0 0.5 0.375
25.3   0.204         0.122          0.083          0.69            0.217            0.029                    0 0.375 0.375

Peaks in that Monte Carlo, polymorph S7
spins  peak of m's variance (K)  maximum of smoothed C (K)  its height (k_B a spin)
512    8.96                      12.5                       1.34
1728   9.98                      11.6                       1.49
4096   10.79                     10.8                       1.44
peak of m's variance for 8 sets of couplings drawn from the fit's errors, each cooled through half as many temperatures, 512 spins (K): 14.42, 12.17, 12.23, 14.47, 7.98, 9.72, 12.74, 12.2
their standard deviation (K): 2.2
m at the lowest temperature (0.79 K), from the smallest cell to the largest: 0.971, 0.970, 0.970
the largest cell's strongest wavevector at the 40 temperatures below the peak: 0 0.5 0.5 at 40
its highest m there: 0.970

The lowest order after its own relaxation in r²SCAN+U+D4, polymorph S7. A supercell has its own k-mesh, so this energy doesn't compare with the primitive cell's
state         atoms  volume (Å³ an atom)  space group  E (eV)        gap (eV)  moments (μB)
lowest order  44     13.066               C2           -86788.98835  3.205     Cr +2.51,+2.50,+2.49,+2.51,-2.51,-2.50,-2.49,-2.51



Our DFT code, the lowest of the runs with spin–orbit coupling, polymorph S7. Fully relativistic potentials give this energy a zero of its own.
  R²SCAN+U gives a shell that isn't half full too little orbital moment, in an f shell by several times, so its orbital and total
  moments here are unreliable
Magnetization: |M| = 0.0000 μB,  M = (+0.0000, +0.0000, +0.0000) μB
E sigma→0 (E₀):  -86749.613127 eV
--- Hubbard shell moments (per corrected site; Tr N in electrons; μ in μ_B) ---
  shell 0 (Cr): Tr N=4.1848  μ_S=(-0.0000, +2.9119, +0.0000)  μ_L=(+0.0001, -0.0283, -0.0001)  μ=(+0.0000, +2.8836, -0.0001)
  shell 1 (Cr): Tr N=4.1716  μ_S=(-0.0000, +2.9027, +0.0000)  μ_L=(+0.0000, -0.0263, -0.0000)  μ=(+0.0000, +2.8764, -0.0000)
  shell 2 (Cr): Tr N=4.1743  μ_S=(+0.0000, +2.9013, -0.0000)  μ_L=(+0.0000, -0.0264, +0.0000)  μ=(+0.0000, +2.8749, +0.0000)
  shell 3 (Cr): Tr N=4.1848  μ_S=(+0.0000, +2.9119, -0.0000)  μ_L=(-0.0001, -0.0283, +0.0001)  μ=(-0.0000, +2.8836, +0.0001)
  shell 4 (Cr): Tr N=4.1848  μ_S=(+0.0000, -2.9119, -0.0000)  μ_L=(-0.0001, +0.0283, +0.0001)  μ=(-0.0000, -2.8836, +0.0001)
  (the other shells' lines are left out)



Our DFT code, high-frequency dielectric tensor by linear response in HSE06, polymorph S7, and the hybrid's share of exact exchange
  3.836    0.000    0.139
  0.000    4.202    0.000
  0.139    0.000    3.438
3 / trace = 3 / 11.476 = 0.261
Our DFT code warned that the k-mesh looks too coarse for this response.

On the structure relaxed in r2SCAN+EpsX+D4, polymorph S7 (44 atoms, C2, 12.649 Å³ an atom). The gaps are between the points of a coarse k-mesh, and so are upper limits
method and order                E (eV)        gap (eV)  net moment (μB)  moments (μB)
r2SCAN+EpsX+D4, lowest order    -86775.49924  5.726     0.0              Cr +2.47,+2.46,+2.45,+2.47,-2.47,-2.46,-2.45,-2.47
r2SCAN+EpsX+D4, parallel spins  -86775.49706  5.551     24.0             Cr +2.47,+2.46,+2.45,+2.47,+2.47,+2.46,+2.45,+2.47
HSE06+D4, lowest order          -86660.67832  4.03      0.0              Cr +2.45,+2.44,+2.43,+2.45,-2.45,-2.44,-2.43,-2.45

The lowest order's own cell after that relaxation, and its moments over 0.3 μB, polymorph S7
a =   1.0866  -0.0000  -3.7560  (Å; length 3.910)
b =   0.0000 -10.8550  -0.0000  (Å; length 10.855)
c = -12.5594   0.0000  -3.7730  (Å; length 13.114)
element  fractional position   moment (μB)
Cr       0.9966 0.5028 0.1176  +2.47
Cr       0.5008 0.3607 1.0000  +2.46
Cr       0.5008 0.6450 1.0000  +2.45
Cr       0.0049 0.5028 0.8823  +2.47
Cr       0.4966 0.0028 0.6176  -2.47
Cr       0.0008 0.8607 0.5000  -2.46
Cr       0.0008 0.1450 0.5000  -2.45
Cr       0.5049 0.0028 0.3823  -2.47

Starting structure, polymorph S12, as r²SCAN+rVV10 relaxed it
atoms  volume (Å³ an atom)
22     12.804

Our DFT code, linear response in r²SCAN+U, polymorph S12, in a first state, with U in = Cr 4.0 eV, cell repeated 2×1×1
Crystal: 44 atoms, lattice volume = 563.386 Å³
Cr (atom 14 and its equivalents): n₀ = 4.1815, χ₀ = -0.2073 eV⁻¹, χ = -0.1187 eV⁻¹, U = 3.603 eV
Cr (atom 15 and its equivalents): n₀ = 4.1742, χ₀ = -0.2058 eV⁻¹, χ = -0.1183 eV⁻¹, U = 3.591 eV
Cr (atom 16 and its equivalents): n₀ = 4.1737, χ₀ = -0.2059 eV⁻¹, χ = -0.1186 eV⁻¹, U = 3.572 eV
Cr (atom 17 and its equivalents): n₀ = 4.1814, χ₀ = -0.2071 eV⁻¹, χ = -0.1190 eV⁻¹, U = 3.577 eV

Our DFT code, linear response in r²SCAN+U, polymorph S12, in the lowest state of the search below, with U in = Cr 3.59 eV, cell repeated 2×1×1
Crystal: 44 atoms, lattice volume = 563.386 Å³
Cr (atom 14 and its equivalents): n₀ = 4.1930, χ₀ = -0.2104 eV⁻¹, χ = -0.1197 eV⁻¹, U = 3.604 eV
Cr (atom 15 and its equivalents): n₀ = 4.1856, χ₀ = -0.2090 eV⁻¹, χ = -0.1193 eV⁻¹, U = 3.593 eV
Cr (atom 16 and its equivalents): n₀ = 4.1852, χ₀ = -0.2090 eV⁻¹, χ = -0.1196 eV⁻¹, U = 3.574 eV
Cr (atom 17 and its equivalents): n₀ = 4.1931, χ₀ = -0.2102 eV⁻¹, χ = -0.1200 eV⁻¹, U = 3.578 eV

U by element, polymorph S12. The U used comes from the state before the last search, as the mean over that element's sites, and the last column is how far it moves when recalculated in that search's lowest state
element  U used (eV)  from             change (eV)
Cr       3.59         linear response  0.0

Occupation-matrix control in r²SCAN+U, polymorph S12, Cr with 3 electrons: 12 of 12 starts converged, and the lowest 10 end within 1 meV an ion of each other
above lowest (eV an ion)  gap (eV)  moments (μB)
0.0000                    3.23      Cr |m| 2.46 to 2.48

Our DFT code, U-ramping in r²SCAN+U, polymorph S12 (some columns)
ramp step   1: up U = 0.0000 eV  F+E_penalty+E_count = -43399.77545395 eV  (n_scf = 25, accepted)
ramp step   2: up U = 0.2500 eV  F+E_penalty+E_count = -43399.22462255 eV  (n_scf = 11, accepted)
ramp step   3: up U = 0.5000 eV  F+E_penalty+E_count = -43398.67754236 eV  (n_scf = 11, accepted)
ramp step   4: up U = 1.0000 eV  F+E_penalty+E_count = -43397.59425918 eV  (n_scf = 12, accepted)
ramp step   5: up U = 1.5000 eV  F+E_penalty+E_count = -43396.52494392 eV  (n_scf = 12, accepted)
ramp step   6: up U = 2.2500 eV  F+E_penalty+E_count = -43394.94600888 eV  (n_scf = 13, accepted)
ramp step   7: up U = 3.0000 eV  F+E_penalty+E_count = -43393.39586485 eV  (n_scf = 13, accepted)
ramp step   8: up U = 3.5900 eV  F+E_penalty+E_count = -43392.19591295 eV  (n_scf = 13, accepted)

The routes to the ground state at that U, polymorph S12. Each is named for its start, which the run is free to leave. The fillings tried have the nominal charge's count of electrons, or one within an electron of it. Where none of them beat the state that the search began with, an element's lowest filling is that state's
route                          E (eV)        gap (eV)  moments (μB)
lowest of all                  -43392.1976   3.418     Cr +2.45,-2.45,-2.44,+2.44
each element's lowest filling  -43392.19591  3.226     Cr +2.48,+2.48,+2.46,+2.47
Our code's search              -43392.1976   3.418     Cr +2.45,-2.45,-2.44,+2.44
U-ramping                      -43392.19591  3.227     Cr +2.48,+2.47,+2.46,+2.47

Unlike fillings after relaxation of the cell and atoms in r²SCAN+U+D4, polymorph S12. The spin orders are calculated on filling 1
state      atoms  volume (Å³ an atom)  space group  E (eV)        gap (eV)  moments (μB)
filling 1  22     12.993               P1           -43394.42267  2.964     Cr +2.50,+2.50,+2.49,+2.49
filling 2  22     12.907               P1           -43389.45454  2.928     Cr +0.84,+0.84,+0.84,+0.84

The same in HSE06+D4, polymorph S12
state      E (eV)        gap (eV)  moments (μB)
filling 1  -43330.17174  3.913     Cr +2.48,+2.48,+2.47,+2.47
filling 2  -43325.87303  3.57      Cr +0.82,+0.83,+0.83,+0.82

The primitive cell to which the supercells and wavevectors below refer, and its spins, polymorph S12
a =   3.9569  -0.0027   0.0029  (Å; length 3.957)
b =  -1.4331   8.5488   0.0013  (Å; length 8.668)
c =  -1.9424  -1.5435   8.4493  (Å; length 8.806)
element  fractional position   moment (μB)
Cr       0.9343 0.6094 0.8821  +2.50
Cr       0.3294 0.3464 0.8583  +2.50
Cr       0.5779 0.6319 0.1437  +2.49
Cr       0.9668 0.3686 0.1179  +2.49

Collinear spin orders in r²SCAN+U, polymorph S12: the lowest 14 of 34, each against parallel spins in its own supercell (rows of the matrix on the primitive cell)
supercell    spins         above parallel (meV a primitive cell)  gap (eV)
100/010/002  uudddduu      -0.504                                 3.03
100/010/003  uuuudduuuudd  -0.337                                 2.99
100/030/001  uuuuuuuudddd  0.470                                  2.99
100/020/001  uuuudddd      0.705                                  3.04
100/011/002  uudddduu      1.195                                  3.12
100/020/001  udduduud      3.610                                  3.06
100/011/002  ududdudu      4.192                                  3.01
100/010/002  ududdudu      4.749                                  3.06
100/010/001  uddu          5.067                                  3.09
101/011/003  uuuddudddduu  7.230                                  3.45
110/020/001  uuuudddd      8.700                                  3.61
101/010/002  ududdudu      8.704                                  3.59
101/010/002  uudddduu      9.124                                  3.58
110/020/001  udduduud      9.306                                  3.59

The order that is called the lowest from here on, polymorph S12
uudddduu in 100/010/002

Heisenberg fit, E = −Σ J s·s′ over pairs of unit spins within 7.0 Å, polymorph S12: 34 orders, rms energy 19.757 meV, rms miss of an order that is left out 1.352 meV
pair   distance (Å)  pairs a cell  J (meV)         error (meV)
Cr–Cr  2.95–2.97     5             -0.049          0.093
Cr–Cr  2.98–2.99     3             0.459           0.146
Cr–Cr  3.13–3.14     2             6.452           0.128
Cr–Cr  3.96–3.96     4             0.816           0.058
Cr–Cr  5.03–5.03     2             -0.130          0.232
Cr–Cr  5.06–5.06     2             0.131           0.231
Cr–Cr  6.31–6.33     4             -0.039          0.123
Cr–Cr  6.34–6.35     3             0.329           0.122
Cr–Cr  6.36–6.38     4             0.111           0.089
Cr–Cr  6.40–6.40     1             -0.131          0.168
Cr–Cr  6.60–6.60     1             not determined
Cr–Cr  6.80–6.82     2             -0.001          0.105
Cr–Cr  6.92–6.92     1             not determined

Our DFT code, HSE06, polymorph S12, the lowest order, run in supercell 100/010/002
Crystal: 44 atoms, lattice volume = 571.683 Å³
Magnetization: 0.0000 μB (204.0000 up, 204.0000 down)
Absolute magnetization: 24.8859 μB (∫|ρ↑−ρ↓|, with the PAW one-centre terms)
E sigma→0 (E₀):  -86650.969569 eV

Our DFT code, HSE06, polymorph S12, a rival (uuuu in 100/010/001), run in supercell 100/010/002
Crystal: 44 atoms, lattice volume = 571.683 Å³
Magnetization: 24.0000 μB (216.0000 up, 192.0000 down)
Absolute magnetization: 24.9301 μB (∫|ρ↑−ρ↓|, with the PAW one-centre terms)
E sigma→0 (E₀):  -86650.968353 eV


Classical Monte Carlo on the fitted couplings, without anisotropy, polymorph S12. Those that aren't determined keep the damped fit's own values. The order parameter m is the root of the spins' share in their strongest wavevector, and the other columns are the largest cell's. χ is from the net moment's mean square with nothing subtracted, so in a cell with a net moment it grows with the cell
T (K)  m, 512 spins  m, 1728 spins  m, 4096 spins  C (k_B a spin)  χ (μB/T a spin)  net moment / saturation  wavevector
2.11   0.777         0.705          0.693          1.10            8.36             0.052                    0 0 0.5
2.79   0.666         0.642          0.731          1.12            18.4             0.086                    0 0 0.5
3.71   0.654         0.692          0.682          1.22            7.15             0.063                    0 0 0.5
4.92   0.610         0.601          0.579          1.19            12.1             0.097                    0 0 0.375
6.09   0.545         0.472          0.459          1.27            7.56             0.085                    0 0 0.375
8.08   0.484         0.374          0.301          1.30            17.2             0.146                    0 0 0.375
10     0.385         0.255          0.189          1.27            6.08             0.097                    0 0 0.375
13.2   0.295         0.184          0.128          0.99            1.36             0.051                    0 0.125 0.75

Peaks in that Monte Carlo, polymorph S12
spins  peak of m's variance (K)  maximum of smoothed C (K)  its height (k_B a spin)
512    7.5                       10.7                       1.31
1728   5.62                      8.67                       1.24
4096   7.0                       8.08                       1.28
peak of m's variance for 8 sets of couplings drawn from the fit's errors, each cooled through half as many temperatures, 512 spins (K): 9.62, 5.92, 12.19, 3.85, 2.02, 9.88, 10.35, 8.07
their standard deviation (K): 3.51
m at the lowest temperature (0.782 K), from the smallest cell to the largest: 0.901, 0.932, 0.830
the largest cell's strongest wavevector at the 33 temperatures below the peak: 0 0 0.5 at 26; 0 0 0.375 at 7
its highest m there: 0.923

The lowest order after its own relaxation in r²SCAN+U+D4, polymorph S12. A supercell has its own k-mesh, so this energy doesn't compare with the primitive cell's
state         atoms  volume (Å³ an atom)  space group  E (eV)        gap (eV)  moments (μB)
lowest order  44     12.993               P1           -86788.84624  3.024     Cr +2.50,+2.50,-2.49,-2.49,-2.50,-2.50,+2.49,+2.49



Our DFT code, the lowest of the runs with spin–orbit coupling, polymorph S12. Fully relativistic potentials give this energy a zero of its own.
  R²SCAN+U gives a shell that isn't half full too little orbital moment, in an f shell by several times, so its orbital and total
  moments here are unreliable
Magnetization: |M| = 0.0000 μB,  M = (-0.0000, +0.0000, +0.0000) μB
E sigma→0 (E₀):  -86749.445584 eV
--- Hubbard shell moments (per corrected site; Tr N in electrons; μ in μ_B) ---
  shell 0 (Cr): Tr N=4.1815  μ_S=(+0.1503, -2.7771, -0.8682)  μ_L=(-0.0012, +0.0258, +0.0096)  μ=(+0.1491, -2.7513, -0.8586)
  shell 1 (Cr): Tr N=4.1735  μ_S=(+0.1500, -2.7714, -0.8664)  μ_L=(-0.0018, +0.0260, +0.0067)  μ=(+0.1483, -2.7453, -0.8596)
  shell 2 (Cr): Tr N=4.1735  μ_S=(-0.1498, +2.7672, +0.8651)  μ_L=(+0.0027, -0.0262, -0.0070)  μ=(-0.1472, +2.7410, +0.8581)
  shell 3 (Cr): Tr N=4.1815  μ_S=(-0.1498, +2.7682, +0.8654)  μ_L=(+0.0005, -0.0257, -0.0093)  μ=(-0.1494, +2.7424, +0.8561)
  shell 4 (Cr): Tr N=4.1815  μ_S=(-0.1503, +2.7771, +0.8682)  μ_L=(+0.0012, -0.0258, -0.0096)  μ=(-0.1491, +2.7513, +0.8586)
  (the other shells' lines are left out)



Our DFT code, high-frequency dielectric tensor by linear response in HSE06, polymorph S12, and the hybrid's share of exact exchange
  3.433    0.059   -0.046
  0.059    4.067    0.189
 -0.046    0.189    4.109
3 / trace = 3 / 11.608 = 0.258
Our DFT code warned that the k-mesh looks too coarse for this response.

On the structure relaxed in r2SCAN+EpsX+D4, polymorph S12 (44 atoms, P1, 12.587 Å³ an atom). The gaps are between the points of a coarse k-mesh, and so are upper limits
method and order                E (eV)        gap (eV)  net moment (μB)  moments (μB)
r2SCAN+EpsX+D4, lowest order    -86775.61226  5.589     0.0              Cr +2.46,+2.46,-2.45,-2.46,-2.46,-2.46,+2.45,+2.46
r2SCAN+EpsX+D4, parallel spins  -86775.61109  5.525     24.0             Cr +2.46,+2.46,+2.45,+2.46,+2.46,+2.46,+2.45,+2.46
HSE06+D4, lowest order          -86660.54498  3.981     0.0              Cr +2.45,+2.44,-2.43,-2.44,-2.45,-2.44,+2.43,+2.44

The lowest order's own cell after that relaxation, and its moments over 0.3 μB, polymorph S12
a =   3.9165  -0.0082   0.0018  (Å; length 3.917)
b =  -1.4305   8.4616  -0.0097  (Å; length 8.582)
c =   0.0712  -3.0800  16.7206  (Å; length 17.002)
element  fractional position   moment (μB)
Cr       0.4935 0.6086 0.4414  +2.46
Cr       0.8988 0.3464 0.4292  +2.46
Cr       0.5062 0.6312 0.0718  -2.45
Cr       0.9063 0.3683 0.0587  -2.46
Cr       0.9935 0.6086 0.9414  -2.46
Cr       0.3988 0.3464 0.9292  -2.46
Cr       0.0062 0.6312 0.5718  +2.45
Cr       0.4063 0.3683 0.5587  +2.46
